# Phonons of Sn2Te3 in DFT: SrSn3PbTe9

Calculated with VASP (r²SCAN+rVV10) and phonopy.

## The displacements

| Run | Atom | Displacement (Å) | Energy above the undisplaced cell (meV) | Restoring force over displacement (eV/Å²) | Electronic steps |
| --- | --- | --- | --- | --- | --- |
| 1 | Sn 1 | −0.0035 −0.0101 0.0169 | 0.67 | 4.386 | 14 |
| 2 | Te 15 | −0.0035 −0.0101 0.0169 | 0.90 | 4.310 | 14 |
| 3 | Te 22 | −0.0035 −0.0101 0.0169 | 1.09 | 4.758 | 16 |
| 4 | Sn 1 | 0.0035 0.0101 −0.0169 | 1.16 | 4.347 | 18 |
| 5 | Te 22 | 0.0035 0.0101 −0.0169 | 0.85 | 4.608 | 14 |
| 6 | Te 15 | 0.0035 0.0101 −0.0169 | 0.90 | 4.311 | 18 |

## The run that the report quotes

```
DAV:  10    -0.878852951642E+03    0.28874E-04   -0.51260E-06  5072   0.172E-02    0.357E-03
DAV:  11    -0.878852937942E+03    0.13700E-04   -0.48853E-07  3920   0.144E-02    0.161E-03
DAV:  12    -0.878852928526E+03    0.94161E-05   -0.39927E-07  3848   0.168E-02    0.105E-03
DAV:  13    -0.878852926574E+03    0.19523E-05   -0.34138E-07  3704   0.114E-02    0.746E-04
DAV:  14    -0.878852925382E+03    0.11921E-05   -0.32447E-07  3632   0.101E-02    0.736E-04
DAV:  15    -0.878852924055E+03    0.13271E-05   -0.25072E-07  3608   0.123E-02    0.374E-04
DAV:  16    -0.878852923330E+03    0.72522E-06   -0.34909E-07  3584   0.639E-03
   1 F= -.87885292E+03 E0= -.87881743E+03  d E =-.709849E-01
```

```
  FREE ENERGIE OF THE ION-ELECTRON SYSTEM (eV)
  ---------------------------------------------------
  free  energy   TOTEN  =      -878.85292333 eV

  energy  without entropy=     -878.78193847  energy(sigma->0) =     -878.81743090
 POSITION                                       TOTAL-FORCE (eV/Angst)
 -----------------------------------------------------------------------------------
      0.00000    -12.23443      8.29493        -0.000831      0.010728      0.029580
      6.35719     -1.22344      8.29493         0.000674     -0.000470      0.018603
      6.35719     -8.56410      8.29493        -0.033002     -0.021168      0.047805
      2.11907     -8.56410      8.29493        -0.001251      0.000208      0.019825
     -0.00000     -4.89377      8.29493         0.024358     -0.017545      0.041474
      4.23813     -4.89377      8.29493        -0.000177     -0.000402      0.019301
      4.23813    -12.23443      8.29493         0.000543      0.000641      0.017886
      8.47626     -4.89377      1.96276         0.000603     -0.000246     -0.014829
      6.35719     -1.22344      1.96276        -0.000791      0.001921     -0.016057
      4.23813      2.44689      1.96276         0.000413      0.000133     -0.014830
      2.11907     -8.56410      1.96276         0.000030     -0.000279     -0.013889
      8.47626      2.44689      1.96276        -0.000224      0.001459     -0.014384
      4.23813     -4.89377      1.96276         0.001539      0.001619     -0.016352
      2.11907     -1.22344      1.96276        -0.000192     -0.000270     -0.015337
      8.47626     -0.00000      0.00000        -0.002033     -0.002046      0.001431
      6.35720      3.67033      0.00000        -0.000207     -0.000008     -0.000121
      6.35719     -3.67033      0.00000        -0.004771     -0.003857      0.005036
      2.11907     -3.67033      0.00000        -0.000177      0.000227      0.000513
      0.00000      0.00000      0.00000        -0.001305     -0.001378      0.002119
      4.23813      0.00000      0.00000         0.003993     -0.001843      0.003007
      4.23813     -7.34066      0.00000         0.001033     -0.000881      0.000956
      8.47277     -7.35074      6.64522         0.014662      0.041577     -0.092267
      6.35719     -3.67033      6.62831         0.000369     -0.003770     -0.012546
      4.23813     -0.00000      6.62831        -0.000489      0.001507     -0.008119
      2.11906    -11.01099      6.62831        -0.002034     -0.005201     -0.012538
      0.00000     -7.34066      6.62831         0.001077      0.002160     -0.008845
      4.23813     -7.34066      6.62831         0.004906     -0.000979     -0.010216
      2.11907     -3.67033      6.62831        -0.005589      0.001415     -0.010941
      8.47626     -2.44688      3.62937        -0.000756      0.000916      0.007623
      6.35720      1.22345      3.62937         0.000810      0.000348      0.005722
      6.35719     -6.11721      3.62937         0.002532     -0.001869      0.008239
      2.11907     -6.11721      3.62937         0.000733     -0.001367      0.008250
      0.00000     -2.44688      3.62937        -0.004525     -0.001827      0.008544
      4.23813     -2.44688      3.62937         0.000079      0.000158      0.007025
      4.23813     -9.78754      3.62937        -0.000003      0.000388      0.008333
 -----------------------------------------------------------------------------------
    total drift:                                0.000394     -0.000032      0.000146
```

## Frequencies at the wave vectors that the supercell holds, in THz

(−0.286, −0.429, 0.429): 1.20 1.47 1.64 1.81 1.85 2.32 2.97 3.07 3.17 3.35 3.44 3.49 3.65 4.16 4.37

Further known sources of error: the form of the fit or interpolation.
